# Local structure and the atoms' vibrations: K3AgSe2O6, polymorph F3

The nominal charges in K3AgSe2O6 are K +1, Ag +1, Se +4 and O -2.

Local structure and the atoms' vibrations of polymorph F3: near contacts, from the learned potential's harmonic phonons
Polymorph F3's values are those of ordering F3-1 (C2/c, 24 atoms) alone. It stands for 100% of the weight at 300 K, which is its own and that of any other orderings that weren't calculated and are assigned to it. It is periodic, so disorder among the sites isn't included.
| Pair | Contacts in the primitive cell | Mean length (Å) | Static variance (Å²) | Thermal σ² at 20 K (Å²) | At 300 K | Range of lengths (Å) | Range of σ² at 300 K |
| --- | --- | --- | --- | --- | --- | --- | --- |
| K–O | 36 | 2.762 | 0.0089 | 0.0071 | 0.0210 | 2.668 to 2.997 | 0.0135 to 0.0447 |
| Se–O | 12 | 1.697 | 0.0000 | 0.0017 | 0.0018 | 1.689 to 1.705 | 0.0017 to 0.0019 |
| Ag–O from 2.30 Å | 8 | 2.377 | 0.0062 | 0.0050 | 0.0137 | 2.299 to 2.456 | 0.0090 to 0.0184 |
| Ag–O from 2.92 Å | 4 | 2.916 | 0.0000 | 0.0091 | 0.0459 | 2.916 to 2.916 | 0.0459 to 0.0459 |

The atoms' vibrations in F3, where β is the reduced partition function ratio for a nominal isotope one unit heavier than the element's mean mass
| Element | Kinetic energy at 300 K (meV) | Mean force constant (N/m) | 1000 ln β per mass unit at 300 K | At 600 K |
| --- | --- | --- | --- | --- |
| O | 53.30 | 214 | 33.04 | 9.19 |
| K | 40.32 | 49 | 1.49 | 0.38 |
| Se | 46.92 | 594 | 3.94 | 1.10 |
| Ag | 39.48 | 61 | 0.25 | 0.06 |

Limits and warnings
The motion is harmonic, so the peaks are symmetric. These values have no error bar of their own. In a shaken cell the potential's harmonic forces are 0.99 times r²SCAN+rVV10's, and σ² goes as the inverse square root of that ratio when cold and as its inverse when hot.
In F3 43% of the rms force at 600 K isn't harmonic, so its values at that temperature and above are rough.
For Ag in F3 48% of the rms force isn't harmonic at 300 K, so that element's motion is rough from there.
No separate long-range electric term is added to the phonons, so the splitting of longitudinal from transverse optical modes is missing at Γ and rough near it.

Wall time and hardware
The phonons, the pair distributions and the neutron spectra together, in the learned potential, for F3 (24 atoms in the cell): 10 s on one H100 and 20 CPU cores, both shared with up to five other calculations.
